# Local structure and the atoms' vibrations: Ga2Sb5F21, polymorph S3

The nominal charges in Ga2Sb5F21 are Ga +3, Sb +3 and F -1.

Local structure and the atoms' vibrations of polymorph S3: near contacts, from the learned potential's harmonic phonons
| Pair | Contacts in the primitive cell | Mean length (Å) | Static variance (Å²) | Thermal σ² at 20 K (Å²) | At 300 K | Range of lengths (Å) | Range of σ² at 300 K |
| --- | --- | --- | --- | --- | --- | --- | --- |
| Ga–F | 12 | 1.885 | 0.0003 | 0.0026 | 0.0036 | 1.863 to 1.916 | 0.0033 to 0.0040 |
| Sb–F | 21 | 2.046 | 0.0135 | 0.0027 | 0.0048 | 1.885 to 2.190 | 0.0019 to 0.0107 |

The atoms' vibrations in S3, where β is the reduced partition function ratio for a nominal isotope one unit heavier than the element's mean mass
| Element | Kinetic energy at 300 K (meV) | Mean force constant (N/m) | 1000 ln β per mass unit at 300 K | At 600 K |
| --- | --- | --- | --- | --- |
| F | 46.93 | 133 | 15.76 | 4.19 |
| Ga | 45.19 | 378 | 3.50 | 0.92 |
| Sb | 42.07 | 345 | 1.04 | 0.28 |

Limits and warnings
The motion is harmonic, so the peaks are symmetric. These values have no error bar of their own. In a shaken cell the potential's harmonic forces are 0.97 times r²SCAN+rVV10's, and σ² goes as the inverse square root of that ratio when cold and as its inverse when hot.
With the force constants interpolated between the supercell's own wave vectors, S3 has imaginary modes down to 0.67i THz, which are left out of any sum that meets them. At q = (0, −1/5, 0) in the conventional cell's reciprocal axes, interpolation gives 0.67i THz, and a supercell that holds that wave vector gives 0.38 THz. So that mode is an artefact of the interpolation. False softness tends to overstate the atoms' thermal motion, and makes other values that hang on the lowest modes less sure.
In S3 46% of the rms force at 600 K isn't harmonic, so its values at that temperature and above are rough.
No separate long-range electric term is added to the phonons, so the splitting of longitudinal from transverse optical modes is missing at Γ and rough near it.

Wall time and hardware
The phonons, the pair distributions and the neutron spectra together, in the learned potential, for S3 (28 atoms in the cell): 35 s on one H100 and 20 CPU cores, both shared with up to five other calculations.
